# Ordering by a cluster expansion and Monte Carlo: Si4SnPbO12

DFT here is VASP in r²SCAN+rVV10.

## The cells

The lattice of Si4SnPbO12 (F2), in its primitive cell (Å, degrees and fractional coordinates), with the shared sites' fillings Sn 0.5, Pb 0.5
C2/c; a 6.617, b 6.617, c 5.327, α 104.3, β 104.3, γ 85.1
Sn/Pb 0.618 0.382 0.750
Sn/Pb 0.382 0.618 0.250
Si 0.120 0.279 0.735
Si 0.279 0.120 0.235
Si 0.721 0.880 0.765
Si 0.880 0.721 0.265
O 0.407 0.894 0.190
O 0.894 0.407 0.690
O 0.451 0.308 0.349
O 0.308 0.451 0.849
O 0.549 0.692 0.651
O 0.692 0.549 0.151
O 0.870 0.844 0.039
O 0.844 0.870 0.539
O 0.130 0.156 0.961
O 0.156 0.130 0.461
O 0.593 0.106 0.810
O 0.106 0.593 0.310

The last line of VASP's OSZICAR on the fine mesh, in eV for the primitive cell
F2-1, 36 atoms: 1 F= -.45643539E+03 E0= -.45643539E+03  d E =-.306434E-85
O2, 36 atoms: 1 F= -.45642361E+03 E0= -.45642361E+03  d E =-.285371E-41
O3, 54 atoms: 1 F= -.68463447E+03 E0= -.68463447E+03  d E =-.818216E-61
O4, 54 atoms: 1 F= -.68463245E+03 E0= -.68463245E+03  d E =-.461679E-66
O5, 54 atoms: 1 F= -.68462939E+03 E0= -.68462939E+03  d E =-.979448E-53
O6, 36 atoms: 1 F= -.45641873E+03 E0= -.45641873E+03  d E =-.623635E-31
O7, 54 atoms: 1 F= -.68462609E+03 E0= -.68462609E+03  d E =-.129022E-88
O8, 54 atoms: 1 F= -.68462590E+03 E0= -.68462590E+03  d E =-.157009E-95
O9, 36 atoms: 1 F= -.45640902E+03 E0= -.45640902E+03  d E =-.519008E-68
O10, 36 atoms: 1 F= -.45640764E+03 E0= -.45640764E+03  d E =-.142089E-55
F2-2, 18 atoms: 1 F= -.22819242E+03 E0= -.22819242E+03  d E =-.106848E-31
O12, 36 atoms: 1 F= -.45638352E+03 E0= -.45638352E+03  d E =-.614068E-66
O13, 36 atoms: 1 F= -.45636121E+03 E0= -.45636121E+03  d E =-.123826E-66
O14, 36 atoms: 1 F= -.45635735E+03 E0= -.45635735E+03  d E =-.343837E-50
O15, 54 atoms: 1 F= -.68453404E+03 E0= -.68453404E+03  d E =-.562773-101

Orderings in DFT, in meV per atom from the lowest. Those without an earlier name are named O with their rank
| Ordering | Atoms | Space group | Volume (Å³/atom) | Gap in r²SCAN+rVV10 (eV) | DFT | Predicted with it left out |
| --- | --- | --- | --- | --- | --- | --- |
| F2-1 | 36 | P-1 | 12.29 | 2.557 | 0.00 | −0.29 |
| O2 | 36 | P2/c | 12.32 | 2.593 | 0.33 | 0.41 |
| O3 | 54 | C2 | 12.28 | 2.474 | 0.34 | 0.80 |
| O4 | 54 | P1 | 12.28 | 2.549 | 0.38 | 0.25 |
| O5 | 54 | C2 | 12.30 | 2.504 | 0.44 | 0.29 |
| O6 | 36 | P-1 | 12.30 | 2.482 | 0.46 | 0.24 |
| O7 | 54 | C2 | 12.30 | 2.540 | 0.50 | 0.81 |
| O8 | 54 | C2 | 12.29 | 2.606 | 0.50 | 0.82 |
| O9 | 36 | P-1 | 12.28 | 2.569 | 0.73 | 0.69 |
| O10 | 36 | P2/c | 12.30 | 2.580 | 0.77 | 0.91 |
| F2-2 | 18 | C2 | 12.29 | 2.627 | 1.40 | 1.63 |
| O12 | 36 | P-1 | 12.29 | 2.512 | 1.44 | 1.17 |
| O13 | 36 | P-1 | 12.30 | 2.511 | 2.06 | 1.91 |
| O14 | 36 | P-1 | 12.29 | 2.507 | 2.17 | 2.11 |
| O15 | 54 | C2 | 12.28 | 2.392 | 2.20 | 1.96 |

## The lowest new orderings as DFT relaxed them

O2: a 5.341, b 9.011, c 9.442, α 90.0, β 102.6, γ 90.0
Pb 0.750 0.633 0.500
Sn 0.250 0.864 0.500
Si 0.464 0.836 0.198
Si 0.969 0.671 0.199
Si 0.036 0.835 0.802
Si 0.531 0.671 0.800
O 0.460 0.996 0.645
O 0.970 0.502 0.658
O 0.042 0.686 0.379
O 0.524 0.824 0.378
O 0.977 0.824 0.622
O 0.458 0.686 0.620
O 0.815 0.741 0.855
O 0.317 0.761 0.861
O 0.184 0.762 0.139
O 0.685 0.742 0.144
O 0.530 0.502 0.341
O 0.040 0.996 0.354
Sn 0.250 0.136 1.000
Pb 0.750 0.367 1.000
Si 0.969 0.329 0.699
Si 0.464 0.164 0.698
Si 0.531 0.329 0.300
Si 0.036 0.165 0.302
O 0.970 0.498 0.158
O 0.460 0.004 0.145
O 0.524 0.176 0.878
O 0.042 0.314 0.879
O 0.458 0.314 0.120
O 0.977 0.176 0.122
O 0.317 0.239 0.361
O 0.815 0.259 0.355
O 0.685 0.258 0.644
O 0.184 0.238 0.639
O 0.040 0.004 0.854
O 0.530 0.498 0.841
Energy 0.33 meV per atom.

O6: a 5.340, b 6.644, c 13.047, α 89.1, β 80.9, γ 75.7
Pb 0.438 0.622 0.808
Sn 0.054 0.391 0.693
Si 0.408 0.120 0.857
Si 0.830 0.280 0.939
Si 0.677 0.717 0.556
Si 0.090 0.887 0.639
O 0.257 0.402 0.554
O 0.529 0.905 0.793
O 0.819 0.444 0.842
O 0.369 0.312 0.774
O 0.701 0.548 0.652
O 0.112 0.693 0.722
O 0.383 0.862 0.575
O 0.888 0.853 0.565
O 0.121 0.124 0.922
O 0.605 0.157 0.933
O 0.230 0.592 0.953
O 0.994 0.108 0.699
Sn 0.946 0.609 0.308
Pb 0.562 0.378 0.192
Si 0.910 0.112 0.362
Si 0.323 0.282 0.444
Si 0.170 0.720 0.061
Si 0.592 0.879 0.143
O 0.770 0.408 0.048
O 0.006 0.891 0.302
O 0.299 0.451 0.349
O 0.889 0.307 0.278
O 0.181 0.555 0.158
O 0.631 0.688 0.226
O 0.880 0.876 0.079
O 0.395 0.842 0.067
O 0.618 0.138 0.426
O 0.113 0.146 0.436
O 0.743 0.597 0.446
O 0.471 0.095 0.207
Energy 0.46 meV per atom.

O9: a 6.636, b 7.430, c 9.496, α 102.9, β 101.6, γ 95.7
Sn 0.607 0.068 0.680
Sn 0.393 0.932 0.320
Si 0.112 0.003 0.728
Si 0.278 0.677 0.555
Si 0.722 0.323 0.445
Si 0.888 0.997 0.272
O 0.405 0.043 0.152
O 0.889 0.041 0.649
O 0.444 0.833 0.518
O 0.304 0.139 0.695
O 0.556 0.167 0.482
O 0.696 0.861 0.305
O 0.864 0.949 0.094
O 0.850 0.209 0.336
O 0.136 0.051 0.906
O 0.150 0.791 0.664
O 0.595 0.957 0.848
O 0.111 0.959 0.351
Pb 0.624 0.566 0.186
Pb 0.376 0.434 0.814
Si 0.121 0.511 0.223
Si 0.285 0.173 0.061
Si 0.715 0.827 0.939
Si 0.879 0.489 0.777
O 0.405 0.539 0.634
O 0.906 0.550 0.130
O 0.453 0.321 0.019
O 0.314 0.655 0.203
O 0.547 0.679 0.981
O 0.686 0.345 0.797
O 0.877 0.437 0.601
O 0.842 0.701 0.835
O 0.123 0.563 0.399
O 0.158 0.299 0.165
O 0.595 0.461 0.366
O 0.094 0.450 0.870
Energy 0.73 meV per atom.

O10: a 5.334, b 8.982, c 9.467, α 90.0, β 102.6, γ 90.0
Pb 0.250 0.880 0.500
Pb 0.750 0.120 0.500
Si 0.535 0.084 0.805
Si 0.035 0.916 0.805
Si 0.965 0.084 0.195
Si 0.465 0.916 0.195
O 0.521 0.247 0.341
O 0.021 0.753 0.341
O 0.964 0.926 0.625
O 0.464 0.074 0.625
O 0.036 0.074 0.375
O 0.536 0.926 0.375
O 0.185 0.992 0.140
O 0.685 0.008 0.140
O 0.815 0.008 0.860
O 0.315 0.992 0.860
O 0.479 0.753 0.659
O 0.979 0.247 0.659
Sn 0.750 0.389 0.000
Sn 0.250 0.611 1.000
Si 0.033 0.581 0.298
Si 0.533 0.419 0.298
Si 0.467 0.581 0.702
Si 0.967 0.419 0.702
O 0.045 0.746 0.856
O 0.545 0.254 0.856
O 0.472 0.435 0.118
O 0.971 0.565 0.118
O 0.528 0.565 0.882
O 0.029 0.435 0.882
O 0.679 0.484 0.644
O 0.179 0.516 0.644
O 0.321 0.516 0.356
O 0.821 0.484 0.356
O 0.955 0.254 0.144
O 0.455 0.746 0.144
Energy 0.77 meV per atom.

O12: a 6.645, b 7.418, c 9.502, α 102.8, β 101.4, γ 95.8
Pb 0.622 0.315 0.935
Pb 0.380 0.685 0.065
Si 0.720 0.574 0.689
Si 0.879 0.749 0.023
Si 0.122 0.252 0.977
Si 0.281 0.426 0.311
O 0.095 0.713 0.115
O 0.586 0.210 0.113
O 0.693 0.608 0.055
O 0.551 0.419 0.725
O 0.308 0.393 0.945
O 0.450 0.581 0.275
O 0.145 0.549 0.409
O 0.135 0.307 0.153
O 0.856 0.452 0.591
O 0.865 0.694 0.847
O 0.906 0.288 0.885
O 0.415 0.791 0.887
Sn 0.610 0.820 0.431
Sn 0.391 0.181 0.569
Si 0.718 0.079 0.196
Si 0.889 0.240 0.526
Si 0.112 0.761 0.474
Si 0.283 0.922 0.804
O 0.109 0.198 0.605
O 0.604 0.708 0.600
O 0.689 0.100 0.548
O 0.554 0.926 0.239
O 0.312 0.900 0.452
O 0.447 0.075 0.761
O 0.161 0.039 0.917
O 0.129 0.803 0.651
O 0.840 0.961 0.084
O 0.872 0.197 0.349
O 0.892 0.802 0.395
O 0.397 0.293 0.400
Energy 1.44 meV per atom.

O13: a 5.336, b 6.638, c 13.070, α 89.3, β 80.8, γ 75.7
Pb 0.190 0.120 0.560
Pb 0.810 0.880 0.440
Si 0.161 0.619 0.612
Si 0.578 0.781 0.695
Si 0.422 0.219 0.305
Si 0.839 0.381 0.388
O 0.016 0.912 0.295
O 0.273 0.405 0.545
O 0.564 0.949 0.600
O 0.135 0.808 0.527
O 0.436 0.051 0.400
O 0.865 0.192 0.473
O 0.128 0.370 0.324
O 0.639 0.349 0.313
O 0.872 0.630 0.676
O 0.361 0.651 0.687
O 0.984 0.088 0.705
O 0.727 0.595 0.455
Sn 0.694 0.111 0.055
Sn 0.306 0.889 0.945
Si 0.654 0.614 0.107
Si 0.072 0.782 0.188
Si 0.928 0.218 0.812
Si 0.346 0.386 0.893
O 0.510 0.898 0.807
O 0.761 0.392 0.049
O 0.053 0.948 0.091
O 0.621 0.811 0.025
O 0.947 0.052 0.909
O 0.379 0.189 0.975
O 0.637 0.370 0.830
O 0.150 0.345 0.817
O 0.363 0.630 0.170
O 0.850 0.655 0.183
O 0.490 0.102 0.193
O 0.239 0.608 0.951
Energy 2.06 meV per atom.

O14: a 6.642, b 6.643, c 10.680, α 75.6, β 75.7, γ 85.1
Sn 0.393 0.611 0.374
Sn 0.607 0.390 0.126
Si 0.892 0.718 0.363
Si 0.718 0.887 0.118
Si 0.283 0.114 0.382
Si 0.109 0.284 0.136
O 0.598 0.108 0.099
O 0.112 0.597 0.344
O 0.553 0.690 0.176
O 0.695 0.554 0.417
O 0.447 0.311 0.324
O 0.305 0.447 0.083
O 0.127 0.158 0.021
O 0.145 0.134 0.273
O 0.873 0.843 0.478
O 0.856 0.867 0.226
O 0.403 0.893 0.401
O 0.888 0.403 0.156
Pb 0.376 0.622 0.876
Pb 0.624 0.380 0.624
Si 0.875 0.721 0.868
Si 0.720 0.881 0.613
Si 0.281 0.120 0.886
Si 0.125 0.280 0.632
O 0.592 0.097 0.585
O 0.091 0.593 0.841
O 0.551 0.692 0.669
O 0.686 0.551 0.929
O 0.450 0.309 0.830
O 0.314 0.450 0.570
O 0.135 0.148 0.521
O 0.162 0.129 0.769
O 0.865 0.853 0.978
O 0.838 0.872 0.731
O 0.409 0.904 0.914
O 0.909 0.408 0.659
Energy 2.17 meV per atom.

## Every temperature

Canonical Monte Carlo (mchammer), cooling 16 boxes of 6×12×12 cells with 1728 shared sites, for about 43 kept sweeps at each temperature. Energies are from the lowest ordering in DFT, and ± is the standard error over the boxes. Vibrations are left out. The random limit has 1.05 meV per atom (± 0.12 over refits, for its height over the lowest ordering's fitted energy), and an entropy of 0.0770 k per atom, from which the rest is integrated. Its error grows on cooling, and can take it below zero
| T (K) | Energy (meV/atom) | Heat capacity (k per shared site) | Entropy (k/atom) | Free energy (meV/atom) |
| --- | --- | --- | --- | --- |
| 40000 | 1.05 ± 0.00 | 0.000 ± 0.000 | 0.0770 | −264.42 |
| 16000 | 1.05 ± 0.00 | 0.000 ± 0.000 | 0.0770 | −105.14 |
| 9000 | 1.05 ± 0.00 | 0.000 ± 0.000 | 0.0770 | −58.68 |
| 6000 | 1.04 ± 0.00 | 0.000 ± 0.000 | 0.0770 | −38.77 |
| 4000 | 1.04 ± 0.00 | 0.001 ± 0.000 | 0.0770 | −25.50 |
| 3000 | 1.03 ± 0.00 | 0.001 ± 0.000 | 0.0770 | −18.87 |
| 2400 | 1.02 ± 0.00 | 0.002 ± 0.000 | 0.0769 | −14.89 |
| 2000 | 1.01 ± 0.00 | 0.002 ± 0.000 | 0.0769 | −12.24 |
| 1700 | 1.00 ± 0.00 | 0.003 ± 0.000 | 0.0768 | −10.25 |
| 1450 | 1.00 ± 0.00 | 0.004 ± 0.000 | 0.0768 | −8.60 |
| 1200 | 0.99 ± 0.00 | 0.006 ± 0.000 | 0.0767 | −6.94 |
| 1050 | 0.97 ± 0.00 | 0.008 ± 0.000 | 0.0766 | −5.95 |
| 900 | 0.96 ± 0.00 | 0.011 ± 0.001 | 0.0764 | −4.96 |
| 780 | 0.95 ± 0.00 | 0.013 ± 0.001 | 0.0762 | −4.18 |
| 680 | 0.93 ± 0.00 | 0.018 ± 0.001 | 0.0760 | −3.52 |
| 600 | 0.91 ± 0.00 | 0.025 ± 0.001 | 0.0756 | −3.00 |
| 520 | 0.89 ± 0.00 | 0.035 ± 0.002 | 0.0752 | −2.48 |
| 450 | 0.87 ± 0.00 | 0.043 ± 0.004 | 0.0745 | −2.03 |
| 390 | 0.84 ± 0.00 | 0.060 ± 0.003 | 0.0738 | −1.64 |
| 340 | 0.80 ± 0.00 | 0.089 ± 0.004 | 0.0727 | −1.33 |
| 300 | 0.77 ± 0.00 | 0.094 ± 0.005 | 0.0715 | −1.08 |
| 260 | 0.73 ± 0.00 | 0.134 ± 0.006 | 0.0697 | −0.83 |
| 225 | 0.68 ± 0.00 | 0.177 ± 0.008 | 0.0672 | −0.63 |
| 213 | 0.65 ± 0.00 | 0.220 ± 0.006 | 0.0659 | −0.56 |
| 205 | 0.63 ± 0.00 | 0.247 ± 0.008 | 0.0649 | −0.51 |
| 195 | 0.61 ± 0.00 | 0.284 ± 0.005 | 0.0634 | −0.46 |
| 188 | 0.58 ± 0.00 | 0.376 ± 0.019 | 0.0619 | −0.42 |
| 180 | 0.55 ± 0.00 | 0.483 ± 0.017 | 0.0599 | −0.38 |
| 170 | 0.49 ± 0.00 | 0.866 ± 0.032 | 0.0556 | −0.33 |
| 164 | 0.43 ± 0.00 | 0.936 ± 0.050 | 0.0513 | −0.30 |
| 156 | 0.35 ± 0.00 | 0.792 ± 0.028 | 0.0462 | −0.27 |
| 145 | 0.27 ± 0.00 | 0.761 ± 0.039 | 0.0393 | −0.23 |
| 139 | 0.22 ± 0.00 | 0.629 ± 0.045 | 0.0360 | −0.21 |
| 131 | 0.17 ± 0.00 | 0.588 ± 0.033 | 0.0314 | −0.18 |
| 125 | 0.14 ± 0.00 | 0.585 ± 0.034 | 0.0284 | −0.17 |
| 105 | 0.03 ± 0.00 | 0.395 ± 0.056 | 0.0171 | −0.13 |
| 90 | −0.04 ± 0.00 | 0.182 ± 0.026 | 0.0092 | −0.11 |
| 75 | −0.07 ± 0.00 | 0.086 ± 0.016 | 0.0046 | −0.10 |
| 62 | −0.09 ± 0.00 | 0.044 ± 0.009 | 0.0022 | −0.10 |
| 50 | −0.09 ± 0.00 | 0.016 ± 0.004 | 0.0011 | −0.10 |
| 40 | −0.09 ± 0.00 | 0.003 ± 0.001 | 0.0002 | −0.09 |

Order of Sn/Pb in those boxes. α is the Warren–Cowley parameter of a shell, with its number of neighbours: negative where unlike neighbours are commoner than by chance. The strongest wave's share of the occupations' variance, and the correlation beyond a quarter of the box along each axis (a root mean square), are near 0 without long-range order
| T (K) | α at 3.40 Å (2) | α at 5.27 Å (2) | α at 5.33 Å (2) | α at 6.62 Å (4) | α at 6.72 Å (2) | Strongest wave | Far along a | Far along b | Far along c |
| --- | --- | --- | --- | --- | --- | --- | --- | --- | --- |
| 40000 | −0.002 | 0.000 | −0.003 | −0.001 | −0.004 | 0.010 | 0.02 | 0.02 | 0.02 |
| 16000 | 0.000 | 0.000 | −0.001 | −0.002 | 0.005 | 0.010 | 0.03 | 0.03 | 0.02 |
| 9000 | −0.003 | −0.003 | −0.001 | −0.007 | 0.004 | 0.010 | 0.02 | 0.02 | 0.03 |
| 6000 | −0.010 | −0.006 | −0.002 | −0.010 | 0.002 | 0.010 | 0.02 | 0.03 | 0.03 |
| 4000 | −0.016 | −0.002 | −0.008 | −0.014 | 0.004 | 0.010 | 0.03 | 0.02 | 0.03 |
| 3000 | −0.019 | −0.004 | −0.002 | −0.016 | 0.003 | 0.010 | 0.02 | 0.02 | 0.02 |
| 2400 | −0.023 | −0.008 | −0.004 | −0.019 | 0.008 | 0.010 | 0.02 | 0.03 | 0.02 |
| 2000 | −0.029 | −0.007 | −0.004 | −0.025 | 0.006 | 0.010 | 0.03 | 0.03 | 0.03 |
| 1700 | −0.034 | −0.004 | −0.005 | −0.027 | 0.010 | 0.010 | 0.03 | 0.03 | 0.03 |
| 1450 | −0.037 | −0.007 | −0.006 | −0.028 | 0.017 | 0.011 | 0.03 | 0.02 | 0.03 |
| 1200 | −0.046 | −0.013 | −0.006 | −0.038 | 0.015 | 0.011 | 0.03 | 0.03 | 0.03 |
| 1050 | −0.053 | −0.014 | −0.012 | −0.045 | 0.021 | 0.011 | 0.03 | 0.02 | 0.03 |
| 900 | −0.062 | −0.012 | −0.005 | −0.050 | 0.020 | 0.011 | 0.03 | 0.03 | 0.02 |
| 780 | −0.071 | −0.015 | −0.009 | −0.057 | 0.022 | 0.011 | 0.03 | 0.03 | 0.03 |
| 680 | −0.081 | −0.012 | −0.011 | −0.069 | 0.024 | 0.011 | 0.02 | 0.03 | 0.03 |
| 600 | −0.092 | −0.019 | −0.017 | −0.076 | 0.033 | 0.012 | 0.03 | 0.03 | 0.03 |
| 520 | −0.100 | −0.020 | −0.018 | −0.089 | 0.036 | 0.012 | 0.02 | 0.02 | 0.03 |
| 450 | −0.116 | −0.025 | −0.017 | −0.101 | 0.045 | 0.013 | 0.03 | 0.03 | 0.03 |
| 390 | −0.134 | −0.023 | −0.021 | −0.117 | 0.050 | 0.013 | 0.03 | 0.03 | 0.03 |
| 340 | −0.150 | −0.029 | −0.022 | −0.134 | 0.063 | 0.014 | 0.03 | 0.03 | 0.03 |
| 300 | −0.164 | −0.030 | −0.034 | −0.155 | 0.071 | 0.015 | 0.03 | 0.03 | 0.03 |
| 260 | −0.186 | −0.029 | −0.040 | −0.184 | 0.087 | 0.018 | 0.04 | 0.03 | 0.03 |
| 225 | −0.208 | −0.027 | −0.058 | −0.217 | 0.107 | 0.023 | 0.05 | 0.03 | 0.03 |
| 213 | −0.218 | −0.026 | −0.066 | −0.234 | 0.117 | 0.026 | 0.06 | 0.03 | 0.03 |
| 205 | −0.222 | −0.026 | −0.076 | −0.247 | 0.123 | 0.029 | 0.06 | 0.04 | 0.03 |
| 195 | −0.225 | −0.024 | −0.094 | −0.269 | 0.133 | 0.036 | 0.08 | 0.04 | 0.04 |
| 188 | −0.228 | −0.025 | −0.112 | −0.288 | 0.141 | 0.044 | 0.09 | 0.04 | 0.04 |
| 180 | −0.230 | −0.021 | −0.138 | −0.315 | 0.152 | 0.063 | 0.12 | 0.05 | 0.05 |
| 170 | −0.221 | −0.019 | −0.205 | −0.373 | 0.169 | 0.127 | 0.20 | 0.09 | 0.08 |
| 164 | −0.208 | −0.017 | −0.277 | −0.427 | 0.187 | 0.218 | 0.29 | 0.15 | 0.14 |
| 156 | −0.196 | −0.014 | −0.355 | −0.490 | 0.205 | 0.315 | 0.38 | 0.21 | 0.21 |
| 145 | −0.180 | −0.013 | −0.450 | −0.567 | 0.217 | 0.426 | 0.51 | 0.28 | 0.28 |
| 139 | −0.176 | −0.011 | −0.490 | −0.601 | 0.222 | 0.480 | 0.56 | 0.32 | 0.32 |
| 131 | −0.169 | −0.009 | −0.536 | −0.644 | 0.211 | 0.514 | 0.62 | 0.33 | 0.33 |
| 125 | −0.168 | −0.009 | −0.563 | −0.670 | 0.209 | 0.563 | 0.67 | 0.37 | 0.37 |
| 105 | −0.162 | −0.005 | −0.630 | −0.751 | 0.134 | 0.618 | 0.82 | 0.37 | 0.37 |
| 90 | −0.164 | −0.001 | −0.653 | −0.795 | 0.073 | 0.659 | 0.92 | 0.39 | 0.39 |
| 75 | −0.165 | −0.001 | −0.662 | −0.816 | 0.036 | 0.680 | 0.96 | 0.40 | 0.40 |
| 62 | −0.166 | −0.001 | −0.665 | −0.825 | 0.022 | 0.691 | 0.98 | 0.41 | 0.41 |
| 50 | −0.166 | −0.001 | −0.666 | −0.829 | 0.018 | 0.692 | 0.99 | 0.41 | 0.41 |
| 40 | −0.167 | −0.001 | −0.667 | −0.831 | 0.013 | 0.695 | 0.99 | 0.41 | 0.41 |

The three sizes side by side, as 4×4×6 / 6×6×12 / 6×12×12 cells, with about 1359 / 141 / 43 kept sweeps at each temperature. A larger box whose energy stays above a smaller one's may have fallen out of equilibrium, and its entropy is then too high
| T (K) | Energy (meV/atom) | Heat capacity (k per shared site) | Strongest wave of Sn/Pb |
| --- | --- | --- | --- |
| 40000 | 1.05 / 1.05 / 1.05 | 0.00 / 0.00 / 0.00 | 0.07 / 0.02 / 0.01 |
| 16000 | 1.05 / 1.05 / 1.05 | 0.00 / 0.00 / 0.00 | 0.07 / 0.02 / 0.01 |
| 9000 | 1.04 / 1.05 / 1.05 | 0.00 / 0.00 / 0.00 | 0.07 / 0.02 / 0.01 |
| 6000 | 1.04 / 1.04 / 1.04 | 0.00 / 0.00 / 0.00 | 0.07 / 0.02 / 0.01 |
| 4000 | 1.03 / 1.03 / 1.04 | 0.00 / 0.00 / 0.00 | 0.07 / 0.02 / 0.01 |
| 3000 | 1.02 / 1.03 / 1.03 | 0.00 / 0.00 / 0.00 | 0.07 / 0.02 / 0.01 |
| 2400 | 1.02 / 1.02 / 1.02 | 0.00 / 0.00 / 0.00 | 0.07 / 0.02 / 0.01 |
| 2000 | 1.01 / 1.01 / 1.01 | 0.00 / 0.00 / 0.00 | 0.07 / 0.02 / 0.01 |
| 1700 | 1.00 / 1.01 / 1.00 | 0.00 / 0.00 / 0.00 | 0.07 / 0.02 / 0.01 |
| 1450 | 0.99 / 1.00 / 1.00 | 0.00 / 0.00 / 0.00 | 0.07 / 0.02 / 0.01 |
| 1200 | 0.98 / 0.98 / 0.99 | 0.01 / 0.01 / 0.01 | 0.07 / 0.02 / 0.01 |
| 1050 | 0.97 / 0.97 / 0.97 | 0.01 / 0.01 / 0.01 | 0.07 / 0.02 / 0.01 |
| 900 | 0.96 / 0.96 / 0.96 | 0.01 / 0.01 / 0.01 | 0.07 / 0.02 / 0.01 |
| 780 | 0.94 / 0.95 / 0.95 | 0.01 / 0.01 / 0.01 | 0.07 / 0.02 / 0.01 |
| 680 | 0.93 / 0.93 / 0.93 | 0.02 / 0.02 / 0.02 | 0.07 / 0.02 / 0.01 |
| 600 | 0.91 / 0.91 / 0.91 | 0.03 / 0.02 / 0.03 | 0.07 / 0.02 / 0.01 |
| 520 | 0.89 / 0.89 / 0.89 | 0.03 / 0.04 / 0.03 | 0.07 / 0.02 / 0.01 |
| 450 | 0.86 / 0.87 / 0.87 | 0.04 / 0.04 / 0.04 | 0.08 / 0.02 / 0.01 |
| 390 | 0.83 / 0.84 / 0.84 | 0.06 / 0.06 / 0.06 | 0.08 / 0.02 / 0.01 |
| 340 | 0.80 / 0.80 / 0.80 | 0.08 / 0.07 / 0.09 | 0.08 / 0.03 / 0.01 |
| 300 | 0.77 / 0.77 / 0.77 | 0.10 / 0.10 / 0.09 | 0.09 / 0.03 / 0.02 |
| 260 | 0.72 / 0.73 / 0.73 | 0.14 / 0.13 / 0.13 | 0.10 / 0.03 / 0.02 |
| 225 | 0.67 / 0.68 / 0.68 | 0.20 / 0.18 / 0.18 | 0.11 / 0.04 / 0.02 |
| 213 | 0.64 / 0.65 / 0.65 | 0.24 / 0.21 / 0.22 | 0.12 / 0.04 / 0.03 |
| 205 | 0.62 / 0.64 / 0.63 | 0.27 / 0.23 / 0.25 | 0.13 / 0.05 / 0.03 |
| 195 | 0.59 / 0.61 / 0.61 | 0.36 / 0.29 / 0.28 | 0.15 / 0.05 / 0.04 |
| 188 | 0.57 / 0.59 / 0.58 | 0.41 / 0.33 / 0.38 | 0.16 / 0.06 / 0.04 |
| 180 | 0.53 / 0.56 / 0.55 | 0.64 / 0.41 / 0.48 | 0.20 / 0.07 / 0.06 |
| 170 | 0.44 / 0.52 / 0.49 | 1.27 / 0.63 / 0.87 | 0.30 / 0.10 / 0.13 |
| 164 | 0.35 / 0.45 / 0.43 | 1.88 / 1.82 / 0.94 | 0.41 / 0.17 / 0.22 |
| 156 | 0.20 / 0.19 / 0.35 | 1.82 / 1.80 / 0.79 | 0.60 / 0.60 / 0.31 |
| 145 | 0.05 / 0.06 / 0.27 | 1.02 / 1.00 / 0.76 | 0.78 / 0.77 / 0.43 |
| 139 | 0.00 / 0.01 / 0.22 | 0.85 / 0.75 / 0.63 | 0.83 / 0.82 / 0.48 |
| 131 | −0.05 / −0.04 / 0.17 | 0.59 / 0.66 / 0.59 | 0.88 / 0.87 / 0.51 |
| 125 | −0.08 / −0.07 / 0.14 | 0.48 / 0.47 / 0.58 | 0.92 / 0.90 / 0.56 |
| 105 | −0.15 / −0.14 / 0.03 | 0.23 / 0.20 / 0.39 | 0.98 / 0.97 / 0.62 |
| 90 | −0.18 / −0.17 / −0.04 | 0.07 / 0.06 / 0.18 | 1.00 / 0.99 / 0.66 |
| 75 | −0.18 / −0.18 / −0.07 | 0.01 / 0.01 / 0.09 | 1.00 / 1.00 / 0.68 |
| 62 | −0.18 / −0.18 / −0.09 | 0.00 / 0.01 / 0.04 | 1.00 / 1.00 / 0.69 |
| 50 | −0.18 / −0.18 / −0.09 | 0.00 / 0.00 / 0.02 | 1.00 / 1.00 / 0.69 |
| 40 | −0.18 / −0.18 / −0.09 | 0.00 / 0.00 / 0.00 | 1.00 / 1.00 / 0.69 |
